# A search for the whole electrode reaction for S2: CaAlSClO

Its self-consistent runs, the preliminary ones and those for corrections included. Energies and band edges depend on the cutoff and k-points, and different programs and functionals share no zero
| Program | Functional | Cutoff (eV) | Cell | Å³/atom | k-points | Energy (eV) | Pressure (GPa) | Largest force (eV/Å) |
| --- | --- | --- | --- | --- | --- | --- | --- | --- |
| VASP | r2scan+rvv10 (spin) | 500 | Al4O6 | 8.514 | 13 | −95.09788 |  | 0.0292 |
| VASP | r2scan+rvv10 | 600 | Al4O6 | 8.441 | 10 | −95.10422 | 0.030 | 0.0027 |
| VASP | r2scan+rvv10 | 600 | Al4O6 | 8.441 | 32 | −95.10554 | 0.064 | 0.0028 |
| VASP | r2scan+rvv10 (spin) | 500 | Ca4Cl8 | 27.810 | 8 | −126.04360 |  | 0.0229 |
| VASP | r2scan+rvv10 | 600 | Ca4Cl8 | 27.162 | 6 | −126.08875 | 0.043 | 0.0063 |
| VASP | r2scan+rvv10 | 600 | Ca4Cl8 | 27.162 | 20 | −126.09354 | 0.088 | 0.0058 |
| VASP | r2scan+rvv10 (spin) | 500 | Ca1S1 | 23.207 | 10 | −24.48434 |  | 0.0000 |
| VASP | r2scan+rvv10 | 600 | Ca1S1 | 22.828 | 8 | −24.48378 | −0.006 | 0.0000 |
| VASP | r2scan+rvv10 | 600 | Ca1S1 | 22.828 | 22 | −24.49353 | −0.056 | 0.0000 |
| VASP | r2scan+rvv10 (spin) | 500 | Ca8Al16S32 | 21.961 | 3 | −543.00367 |  | 0.0727 |
| VASP | r2scan+rvv10 | 600 | Ca8Al16S32 | 21.521 | 3 | −543.12737 | 0.009 | 0.0103 |
| VASP | r2scan+rvv10 | 600 | Ca8Al16S32 | 21.521 | 8 | −543.14077 | 0.068 | 0.0101 |
| VASP | r2scan+rvv10 (spin) | 500 | Cl16Ca8 | 25.134 | 5 | −252.26196 |  | 0.0472 |
| VASP | r2scan+rvv10 | 600 | Cl16Ca8 | 24.484 | 5 | −252.37546 | 0.020 | 0.0044 |
| VASP | r2scan+rvv10 | 600 | Cl16Ca8 | 24.484 | 16 | −252.37615 | 0.073 | 0.0047 |
| VASP | r2scan+rvv10 (spin) | 500 | Ca2Cl4 | 28.445 | 10 | −62.99576 |  | 0.0091 |
| VASP | r2scan+rvv10 | 600 | Ca2Cl4 | 27.323 | 10 | −63.03186 | 0.008 | 0.0036 |
| VASP | r2scan+rvv10 | 600 | Ca2Cl4 | 27.323 | 35 | −63.03462 | 0.057 | 0.0029 |
| VASP | r2scan+rvv10 (spin) | 500 | Li3Al2 | 16.378 | 13 | −26.30710 |  | 0.3037 |
| VASP | r2scan+rvv10 | 600 | Li3Al2 | 16.043 | 16 | −26.46804 | −0.002 | 0.0063 |
| VASP | r2scan+rvv10 | 600 | Li3Al2 | 16.043 | 72 | −26.45002 | 0.024 | 0.0553 |
| VASP | r2scan+rvv10 (spin) | 500 | Ca1O1 | 13.799 | 16 | −24.02246 |  | 0.0000 |
| VASP | r2scan+rvv10 | 600 | Ca1O1 | 13.624 | 10 | −24.03012 | 0.025 | 0.0000 |
| VASP | r2scan+rvv10 | 600 | Ca1O1 | 13.624 | 35 | −24.03063 | 0.027 | 0.0000 |
| VASP | r2scan+rvv10 (spin) | 500 | Li1Cl1 | 16.998 | 10 | −14.03082 |  | 0.0000 |
| VASP | r2scan+rvv10 | 600 | Li1Cl1 | 16.451 | 10 | −14.03993 | −0.006 | 0.0000 |
| VASP | r2scan+rvv10 | 600 | Li1Cl1 | 16.451 | 35 | −14.04104 | 0.012 | 0.0000 |
| VASP | r2scan+rvv10 (spin) | 500 | Li2S1 | 15.193 | 10 | −20.48585 |  | 0.0000 |
| VASP | r2scan+rvv10 | 600 | Li2S1 | 15.218 | 8 | −20.48852 | 0.004 | 0.0000 |
| VASP | r2scan+rvv10 | 600 | Li2S1 | 15.218 | 22 | −20.49586 | −0.152 | 0.0000 |
| VASP | r2scan+rvv10 (spin) | 500 | Li5Al4 | 15.987 | 9 | −48.48749 |  | 0.0983 |
| VASP | r2scan+rvv10 | 600 | Li5Al4 | 15.932 | 12 | −48.59885 | 0.014 | 0.0100 |
| VASP | r2scan+rvv10 | 600 | Li5Al4 | 15.932 | 44 | −48.69441 | −0.035 | 0.0426 |
| VASP | r2scan+rvv10 (spin) | 500 | Li1Al1O2 | 7.961 | 28 | −34.36705 |  | 0.0672 |
| VASP | r2scan+rvv10 | 600 | Li1Al1O2 | 7.921 | 16 | −34.37169 | 0.074 | 0.0073 |
| VASP | r2scan+rvv10 | 600 | Li1Al1O2 | 7.921 | 88 | −34.37226 | 0.076 | 0.0078 |
